# A pull to the peak of the stress for S60: SrCoCu3O4

Its self-consistent runs, the preliminary ones and those for corrections included. Energies and band edges depend on the cutoff and k-points, and different programs and functionals share no zero. A gap that is reported also takes in k-points off these meshes
| Program | Functional | Cutoff (eV) | Cell | Å³/atom | k-points | Energy (eV) | Band edges on its mesh (eV) | Pressure (GPa) | Largest force (eV/Å) |
| --- | --- | --- | --- | --- | --- | --- | --- | --- | --- |
| Our DFT code | r2scan+rvv10 (spin) | 500 | Sr4Cu12Co4O16 | 13.802 | 10 | −123395.47367 | 9.2416 9.7343 | −0.108 | 0.0435 |
| Our DFT code | r2scan+rvv10 (spin) | 500 | Sr4Cu12Co4O16 | 13.825 | 12 | −123395.47895 | 9.2299 9.7132 | −0.002 | 0.0076 |
| Our DFT code | r2scan+rvv10 (spin) | 500 | Sr4Cu12Co4O16 | 13.825 | 30 | −123395.47902 | 9.2299 9.7131 | −0.002 | 0.0075 |
| Our DFT code | r2scan+rvv10 (spin) | 500 | Sr4Cu12Co4O16 | 13.825 | 24 | −123395.47887 | 9.2299 9.7131 | −0.002 | 0.0074 |
| Our DFT code | r2scan+rvv10 (spin) | 500 | Sr4Cu12Co4O16 | 13.885 | 20 | −123395.44899 | 9.1575 9.6532 | −0.806 | 0.0009 |
| Our DFT code | r2scan+rvv10 (spin) | 500 | Sr4Cu12Co4O16 | 14.027 | 20 | −123395.42886 | 9.0238 9.5214 | −1.438 | 0.0008 |
| Our DFT code | r2scan+rvv10 (spin) | 500 | Sr4Cu12Co4O16 | 14.022 | 20 | −123395.43135 | 9.0292 9.5308 | −1.416 | 0.0020 |
| Our DFT code | r2scan+rvv10 (spin) | 500 | Sr4Cu12Co4O16 | 13.843 | 20 | −123395.45006 | 9.1979 9.6930 | −0.608 | 0.0014 |
| Our DFT code | r2scan+rvv10 (spin) | 500 | Sr4Cu12Co4O16 | 13.885 | 20 | −123395.04698 | 9.1167 9.6385 | −2.276 | 0.0013 |
| Our DFT code | r2scan+rvv10 (spin) | 500 | Sr4Cu12Co4O16 | 13.916 | 20 | −123393.89437 | 9.0530 9.5829 | −4.019 | 0.0018 |
| Our DFT code | r2scan+rvv10 (spin) | 500 | Sr4Cu12Co4O16 | 13.950 | 20 | −123393.90136 | 9.0178 9.5494 | −4.192 | 0.0111 |
| Our DFT code | r2scan+rvv10 (spin) | 500 | Sr4Cu12Co4O16 | 13.987 | 20 | −123392.22290 | 8.9734 9.4893 | −5.455 | 0.0059 |
| Our DFT code | r2scan+rvv10 (spin) | 500 | Sr4Cu12Co4O16 | 14.022 | 20 | −123392.22566 | 8.9380 9.4571 | −5.640 | 0.0074 |
| Our DFT code | r2scan+rvv10 (spin) | 500 | Sr4Cu12Co4O16 | 14.069 | 20 | −123390.17396 | 8.8877 9.3612 | −6.311 | 0.0124 |
| Our DFT code | r2scan+rvv10 (spin) | 500 | Sr4Cu12Co4O16 | 14.125 | 20 | −123390.17715 | 8.8278 9.3113 | −6.446 | 0.0100 |
| Our DFT code | r2scan+rvv10 (spin) | 500 | Sr4Cu12Co4O16 | 14.125 | 20 | −123390.20798 | 8.7941 9.3690 | −6.230 | 0.0045 |
| Our DFT code | r2scan+rvv10 (spin) | 500 | Sr4Cu12Co4O16 | 14.391 | 20 | −123390.19709 | 8.5320 9.1285 | −6.968 | 0.0109 |
| Our DFT code | r2scan+rvv10 (spin) | 500 | Sr4Cu12Co4O16 | 14.202 | 20 | −123390.21198 | 8.7156 9.3000 | −6.423 | 0.0075 |
| Our DFT code | r2scan+rvv10 (spin) | 500 | Sr4Cu12Co4O16 | 14.363 | 20 | −123388.12017 | 8.4523 9.0463 | −6.244 | 0.0060 |
| Our DFT code | r2scan+rvv10 (spin) | 500 | Sr4Cu12Co4O16 | 14.212 | 20 | −123388.13275 | 8.5968 9.1762 | −5.807 | 0.0107 |
| Our DFT code | r2scan+rvv10 (spin) | 500 | Sr4Cu12Co4O16 | 14.183 | 20 | −123388.13558 | 8.6238 9.2015 | −5.738 | 0.0091 |
| Our DFT code | r2scan+rvv10 (spin) | 500 | Sr4Cu12Co4O16 | 14.171 | 20 | −123388.13775 | 8.6307 9.2084 | −5.696 | 0.0103 |
| Our DFT code | r2scan+rvv10 (spin) | 500 | Sr4Cu12Co4O16 | 14.115 | 20 | −123391.23461 | 8.8458 9.3567 | −6.309 | 0.0101 |
| Our DFT code | r2scan+rvv10 (spin) | 500 | Sr4Cu12Co4O16 | 14.087 | 20 | −123391.23517 | 8.8734 9.3818 | −6.181 | 0.0125 |
| Our DFT code | r2scan+rvv10 (spin) | 500 | Sr4Cu12Co4O16 | 14.191 | 20 | −123389.14284 | 8.7022 9.2860 | −6.484 | 0.0053 |
| Our DFT code | r2scan+rvv10 (spin) | 500 | Sr4Cu12Co4O16 | 14.222 | 20 | −123389.14419 | 8.6709 9.2597 | −6.580 | 0.0065 |
| Our DFT code | r2scan+rvv10 (spin) | 500 | Sr4Cu12Co4O16 | 14.231 | 20 | −123389.14496 | 8.6607 9.2513 | −6.608 | 0.0107 |
| Our DFT code | r2scan+rvv10 (spin) | 500 | Sr4Cu12Co4O16 | 14.202 | 20 | −123388.62141 | 8.6544 9.2399 | −6.296 | 0.0106 |

Further known sources of error: the choice of spin order or orbital filling.
